# Thermal expansion and heat capacity: GeRh8Au3, polymorph F2

GeRh8Au3 is treated as an alloy, with no charges.

Thermal expansion and heat capacity of polymorph F2, from harmonic phonons in the learned potential
Polymorph F2's values are those of ordering F2-161 (P1, 48 atoms) alone. It stands for 100% of the weight at 300 K, which is its own and that of any other orderings that weren't calculated and are assigned to it. It is periodic, so disorder among the sites isn't included.
| At 300 K | Value | Error bar | The bar covers |
| --- | --- | --- | --- |
| Volume expansion, first order (10⁻⁶/K) | 29.8 | ±0.1 | supercell, mesh and strain |
| Grüneisen parameter, αBV/Cv | 2.39 | ±0.01 | supercell, mesh and strain |
| Cp (J/(K mol of atoms)) | 24.22 | ±0.01 | supercell, mesh and strain; the expansion's bar |
| Vibrational entropy (J/(K mol of atoms)) | 35.72 | ±0.03 | supercell, mesh and strain |
| Static bulk modulus (GPa) | 212.3 | ±0.1 | supercell, mesh and strain |
| Cp (J/(g K)) | 0.195 | ±0.001 | supercell, mesh and strain; the expansion's bar |
| Debye temperature of the hot limit, from the mean square frequency (K) | 299 | not calculated | nothing |

Linear expansion of F2 at 300 K, to first order (10⁻⁶/K)
| Run | Along a | Along b | Along c | Least principal value | Middle | Greatest |
| --- | --- | --- | --- | --- | --- | --- |
| Main | 9.0 | 9.0 | 11.9 | 9.0 | 9.0 | 11.9 |
| Repeated with other settings | 8.6 | 8.6 | 12.5 | 8.6 | 8.6 | 12.6 |

Against temperature
| T (K) | Volume expansion, first order (10⁻⁶/K) | Volume expansion, quasi-harmonic over volume (10⁻⁶/K) | Cp, first order (J/(g K)) | Bulk modulus, quasi-harmonic over volume (GPa) |
| --- | --- | --- | --- | --- |
| 100 | 21.5 | none | 0.137 | none |
| 200 | 28.2 | none | 0.183 | none |
| 300 | 29.8 | none | 0.195 | none |
| 400 | 30.4 | none | 0.201 | none |
| 600 | 30.9 | none | 0.207 | none |
| 900 | 31.1 | none | 0.213 | none |

Sources of the error bar on the first-order volume expansion of F2, added in quadrature
| Source | Arithmetic | Change (10⁻⁶/K) |
| --- | --- | --- |
| supercell, mesh and strain | 29.74 − 29.81 | −0.07 |

Limits and warnings
No bar covers anharmonicity beyond the quasi-harmonic level or the functional's error.
For F2 the route over volume gave too little to compare with, so the expansion's bar lacks the two theories' difference, which may be its largest part.
For these phonons DFT's structure of F2 was relaxed afresh in the learned potential, which changed it by −0.2% in volume and up to 0.78 Å in an atom's place. The phonons are those of the result, which can differ from the search's structure too.
With the force constants interpolated between the supercell's own wave vectors, F2 has imaginary modes down to 1.54i THz, which are left out of any sum that meets them. At q = (1/2, 1/2, 0) in the conventional cell's reciprocal axes, interpolation gives 1.54i THz, and a supercell that holds that wave vector gives 1.54i THz. So the structure may distort when cold, and values that hang on the lowest modes are unsure.
For Au in F2 45% of the rms force isn't harmonic at 600 K, so that element's motion is rough from there.
Values above room temperature assume that the phase survives. The electrons' heat capacity is left out.

Wall time and hardware
The relaxation and the phonons at rest, under strain and at each volume, with their tests, in the learned potential, for F2 (48 atoms in the cell): 420 s on one H100 and 20 CPU cores, both shared with up to five other calculations.
